# Phonons of F1-3 in DFT: KTlV6Ag2Au2O18

Calculated with VASP (r²SCAN+rVV10) and phonopy.

## The displacements

| Run | Atom | Displacement (Å) | Energy above the undisplaced cell (meV) | Restoring force over displacement (eV/Å²) | Electronic steps |
| --- | --- | --- | --- | --- | --- |
| 1 | O 1 | 0.0200 0.0000 0.0000 | 1.71 | 8.455 | 14 |
| 2 | O 1 | −0.0008 0.0200 0.0000 | 2.09 | 10.238 | 14 |
| 3 | O 1 | −0.0049 −0.0073 0.0180 | 5.27 | 26.467 | 14 |
| 4 | O 2 | 0.0200 0.0000 0.0000 | 5.63 | 27.617 | 14 |
| 5 | O 2 | −0.0008 0.0200 0.0000 | 2.21 | 11.109 | 14 |
| 6 | O 2 | −0.0049 −0.0073 0.0180 | 0.97 | 5.124 | 14 |
| 7 | O 3 | 0.0200 0.0000 0.0000 | 1.13 | 6.769 | 14 |
| 8 | O 3 | −0.0008 0.0200 0.0000 | 6.47 | 32.971 | 14 |
| 9 | O 3 | −0.0049 −0.0073 0.0180 | 0.59 | 2.996 | 14 |
| 10 | O 4 | 0.0200 0.0000 0.0000 | 5.67 | 27.825 | 14 |
| 11 | O 4 | −0.0008 0.0200 0.0000 | 2.25 | 11.096 | 14 |
| 12 | O 4 | −0.0049 −0.0073 0.0180 | 0.84 | 4.019 | 14 |
| 13 | O 5 | 0.0200 0.0000 0.0000 | 1.39 | 6.966 | 14 |
| 14 | O 5 | −0.0008 0.0200 0.0000 | 1.83 | 9.419 | 14 |
| 15 | O 5 | −0.0049 −0.0073 0.0180 | 5.16 | 25.578 | 14 |
| 16 | O 6 | 0.0200 0.0000 0.0000 | 8.20 | 41.562 | 14 |
| 17 | O 6 | −0.0008 0.0200 0.0000 | 1.00 | 5.178 | 14 |
| 18 | O 6 | −0.0049 −0.0073 0.0180 | 0.80 | 3.855 | 14 |
| 19 | O 7 | 0.0200 0.0000 0.0000 | 2.05 | 10.322 | 14 |
| 20 | O 7 | −0.0008 0.0200 0.0000 | 2.07 | 10.347 | 14 |
| 21 | O 7 | −0.0049 −0.0073 0.0180 | 5.05 | 24.996 | 14 |
| 22 | O 8 | 0.0200 0.0000 0.0000 | 5.93 | 28.665 | 14 |
| 23 | O 8 | −0.0008 0.0200 0.0000 | 1.93 | 9.944 | 14 |
| 24 | O 8 | −0.0049 −0.0073 0.0180 | 0.86 | 4.714 | 14 |
| 25 | O 9 | 0.0200 0.0000 0.0000 | 2.36 | 11.660 | 14 |
| 26 | O 9 | −0.0008 0.0200 0.0000 | 1.91 | 10.166 | 14 |
| 27 | O 9 | −0.0049 −0.0073 0.0180 | 5.54 | 27.443 | 14 |
| 28 | O 10 | 0.0200 0.0000 0.0000 | 1.74 | 8.667 | 14 |
| 29 | O 10 | −0.0008 0.0200 0.0000 | 4.97 | 25.003 | 14 |
| 30 | O 10 | −0.0049 −0.0073 0.0180 | 0.99 | 4.439 | 14 |
| 31 | O 11 | 0.0200 0.0000 0.0000 | 1.82 | 9.363 | 14 |
| 32 | O 11 | −0.0008 0.0200 0.0000 | 6.46 | 32.205 | 14 |
| 33 | O 11 | −0.0049 −0.0073 0.0180 | 0.79 | 4.262 | 14 |
| 34 | O 12 | 0.0200 0.0000 0.0000 | 1.23 | 7.040 | 14 |
| 35 | O 12 | −0.0008 0.0200 0.0000 | 6.06 | 30.121 | 14 |
| 36 | O 12 | −0.0049 −0.0073 0.0180 | 0.93 | 5.009 | 14 |
| 37 | O 13 | 0.0200 0.0000 0.0000 | 1.91 | 9.783 | 14 |
| 38 | O 13 | −0.0008 0.0200 0.0000 | 1.91 | 9.783 | 14 |
| 39 | O 13 | −0.0049 −0.0073 0.0180 | 5.42 | 26.919 | 14 |
| 40 | O 14 | 0.0200 0.0000 0.0000 | 5.05 | 25.348 | 14 |
| 41 | O 14 | −0.0008 0.0200 0.0000 | 2.15 | 10.437 | 14 |
| 42 | O 14 | −0.0049 −0.0073 0.0180 | 0.96 | 4.700 | 14 |
| 43 | O 15 | 0.0200 0.0000 0.0000 | 1.40 | 7.571 | 14 |
| 44 | O 15 | −0.0008 0.0200 0.0000 | 7.10 | 35.566 | 14 |
| 45 | O 15 | −0.0049 −0.0073 0.0180 | 0.70 | 3.118 | 14 |
| 46 | O 16 | 0.0200 0.0000 0.0000 | 4.62 | 22.629 | 14 |
| 47 | O 16 | −0.0008 0.0200 0.0000 | 2.31 | 11.456 | 14 |
| 48 | O 16 | −0.0049 −0.0073 0.0180 | 0.91 | 4.620 | 14 |
| 49 | O 17 | 0.0200 0.0000 0.0000 | 2.62 | 12.708 | 14 |
| 50 | O 17 | −0.0008 0.0200 0.0000 | 1.93 | 9.585 | 14 |
| 51 | O 17 | −0.0049 −0.0073 0.0180 | 5.11 | 25.737 | 14 |
| 52 | O 18 | 0.0200 0.0000 0.0000 | 7.05 | 35.765 | 14 |
| 53 | O 18 | −0.0008 0.0200 0.0000 | 1.26 | 6.174 | 14 |
| 54 | O 18 | −0.0049 −0.0073 0.0180 | 0.72 | 3.841 | 14 |
| 55 | O 19 | 0.0200 0.0000 0.0000 | 2.19 | 10.817 | 14 |
| 56 | O 19 | −0.0008 0.0200 0.0000 | 1.73 | 8.820 | 14 |
| 57 | O 19 | −0.0049 −0.0073 0.0180 | 5.04 | 25.281 | 14 |
| 58 | O 20 | 0.0200 0.0000 0.0000 | 3.77 | 18.882 | 14 |
| 59 | O 20 | −0.0008 0.0200 0.0000 | 2.05 | 10.186 | 14 |
| 60 | O 20 | −0.0049 −0.0073 0.0180 | 1.69 | 8.623 | 14 |
| 61 | O 21 | 0.0200 0.0000 0.0000 | 2.59 | 12.968 | 14 |
| 62 | O 21 | −0.0008 0.0200 0.0000 | 1.99 | 10.142 | 14 |
| 63 | O 21 | −0.0049 −0.0073 0.0180 | 5.57 | 27.813 | 14 |
| 64 | O 22 | 0.0200 0.0000 0.0000 | 1.77 | 8.647 | 14 |
| 65 | O 22 | −0.0008 0.0200 0.0000 | 5.11 | 25.940 | 14 |
| 66 | O 22 | −0.0049 −0.0073 0.0180 | 0.90 | 4.705 | 14 |
| 67 | O 23 | 0.0200 0.0000 0.0000 | 1.60 | 8.361 | 14 |
| 68 | O 23 | −0.0008 0.0200 0.0000 | 6.65 | 33.084 | 14 |
| 69 | O 23 | −0.0049 −0.0073 0.0180 | 0.92 | 4.268 | 14 |
| 70 | O 24 | 0.0200 0.0000 0.0000 | 1.46 | 6.970 | 14 |
| 71 | O 24 | −0.0008 0.0200 0.0000 | 6.08 | 30.227 | 14 |
| 72 | O 24 | −0.0049 −0.0073 0.0180 | 1.02 | 5.033 | 14 |
| 73 | O 25 | 0.0200 0.0000 0.0000 | 2.05 | 10.253 | 14 |
| 74 | O 25 | −0.0008 0.0200 0.0000 | 1.95 | 9.665 | 14 |
| 75 | O 25 | −0.0049 −0.0073 0.0180 | 5.24 | 26.468 | 14 |
| 76 | O 26 | 0.0200 0.0000 0.0000 | 4.84 | 24.576 | 14 |
| 77 | O 26 | −0.0008 0.0200 0.0000 | 2.03 | 9.987 | 14 |
| 78 | O 26 | −0.0049 −0.0073 0.0180 | 1.09 | 5.499 | 14 |
| 79 | O 27 | 0.0200 0.0000 0.0000 | 1.30 | 7.331 | 14 |
| 80 | O 27 | −0.0008 0.0200 0.0000 | 6.90 | 34.579 | 14 |
| 81 | O 27 | −0.0049 −0.0073 0.0180 | 0.61 | 3.310 | 14 |
| 82 | O 28 | 0.0200 0.0000 0.0000 | 5.21 | 25.645 | 14 |
| 83 | O 28 | −0.0008 0.0200 0.0000 | 2.22 | 10.978 | 14 |
| 84 | O 28 | −0.0049 −0.0073 0.0180 | 0.76 | 3.933 | 14 |
| 85 | O 29 | 0.0200 0.0000 0.0000 | 2.27 | 10.922 | 14 |
| 86 | O 29 | −0.0008 0.0200 0.0000 | 1.74 | 8.869 | 14 |
| 87 | O 29 | −0.0049 −0.0073 0.0180 | 5.14 | 25.701 | 14 |
| 88 | O 30 | 0.0200 0.0000 0.0000 | 5.47 | 27.605 | 14 |
| 89 | O 30 | −0.0008 0.0200 0.0000 | 1.85 | 9.371 | 14 |
| 90 | O 30 | −0.0049 −0.0073 0.0180 | 1.64 | 7.241 | 14 |
| 91 | O 31 | 0.0200 0.0000 0.0000 | 2.58 | 13.113 | 14 |
| 92 | O 31 | −0.0008 0.0200 0.0000 | 1.97 | 9.983 | 14 |
| 93 | O 31 | −0.0049 −0.0073 0.0180 | 5.01 | 24.885 | 14 |
| 94 | O 32 | 0.0200 0.0000 0.0000 | 4.82 | 23.341 | 14 |
| 95 | O 32 | −0.0008 0.0200 0.0000 | 1.75 | 9.287 | 14 |
| 96 | O 32 | −0.0049 −0.0073 0.0180 | 0.96 | 4.988 | 14 |
| 97 | O 33 | 0.0200 0.0000 0.0000 | 2.47 | 12.111 | 14 |
| 98 | O 33 | −0.0008 0.0200 0.0000 | 1.94 | 9.894 | 14 |
| 99 | O 33 | −0.0049 −0.0073 0.0180 | 5.54 | 27.858 | 14 |
| 100 | O 34 | 0.0200 0.0000 0.0000 | 1.54 | 7.537 | 14 |
| 101 | O 34 | −0.0008 0.0200 0.0000 | 5.63 | 28.051 | 14 |
| 102 | O 34 | −0.0049 −0.0073 0.0180 | 0.85 | 4.594 | 14 |
| 103 | O 35 | 0.0200 0.0000 0.0000 | 1.59 | 8.050 | 14 |
| 104 | O 35 | −0.0008 0.0200 0.0000 | 6.28 | 30.862 | 14 |
| 105 | O 35 | −0.0049 −0.0073 0.0180 | 0.85 | 4.242 | 14 |
| 106 | O 36 | 0.0200 0.0000 0.0000 | 1.41 | 6.641 | 14 |
| 107 | O 36 | −0.0008 0.0200 0.0000 | 6.04 | 29.651 | 14 |
| 108 | O 36 | −0.0049 −0.0073 0.0180 | 1.04 | 5.193 | 14 |
| 109 | K 37 | 0.0200 0.0000 0.0000 | 0.61 | 3.044 | 14 |
| 110 | K 37 | −0.0008 0.0200 0.0000 | 0.59 | 2.855 | 14 |
| 111 | K 37 | −0.0049 −0.0073 0.0180 | 0.70 | 3.501 | 14 |
| 112 | K 38 | 0.0200 0.0000 0.0000 | 0.57 | 2.851 | 14 |
| 113 | K 38 | −0.0008 0.0200 0.0000 | 0.64 | 3.068 | 14 |
| 114 | K 38 | −0.0049 −0.0073 0.0180 | 0.71 | 3.532 | 14 |
| 115 | V 39 | 0.0200 0.0000 0.0000 | 9.04 | 45.051 | 14 |
| 116 | V 39 | −0.0008 0.0200 0.0000 | 8.87 | 43.415 | 14 |
| 117 | V 39 | −0.0049 −0.0073 0.0180 | 5.42 | 26.901 | 14 |
| 118 | V 40 | 0.0200 0.0000 0.0000 | 9.64 | 47.604 | 14 |
| 119 | V 40 | −0.0008 0.0200 0.0000 | 5.28 | 26.248 | 14 |
| 120 | V 40 | −0.0049 −0.0073 0.0180 | 5.35 | 26.982 | 14 |
| 121 | V 41 | 0.0200 0.0000 0.0000 | 7.97 | 39.817 | 14 |
| 122 | V 41 | −0.0008 0.0200 0.0000 | 9.53 | 46.816 | 14 |
| 123 | V 41 | −0.0049 −0.0073 0.0180 | 5.41 | 26.516 | 14 |
| 124 | V 42 | 0.0200 0.0000 0.0000 | 8.06 | 40.186 | 14 |
| 125 | V 42 | −0.0008 0.0200 0.0000 | 9.37 | 47.517 | 14 |
| 126 | V 42 | −0.0049 −0.0073 0.0180 | 5.16 | 25.469 | 14 |
| 127 | V 43 | 0.0200 0.0000 0.0000 | 6.78 | 33.715 | 14 |
| 128 | V 43 | −0.0008 0.0200 0.0000 | 8.73 | 43.273 | 14 |
| 129 | V 43 | −0.0049 −0.0073 0.0180 | 4.39 | 22.023 | 14 |
| 130 | V 44 | 0.0200 0.0000 0.0000 | 9.00 | 45.058 | 14 |
| 131 | V 44 | −0.0008 0.0200 0.0000 | 5.35 | 26.386 | 14 |
| 132 | V 44 | −0.0049 −0.0073 0.0180 | 5.38 | 26.927 | 14 |
| 133 | V 45 | 0.0200 0.0000 0.0000 | 7.87 | 39.650 | 14 |
| 134 | V 45 | −0.0008 0.0200 0.0000 | 9.14 | 46.147 | 14 |
| 135 | V 45 | −0.0049 −0.0073 0.0180 | 5.20 | 26.154 | 14 |
| 136 | V 46 | 0.0200 0.0000 0.0000 | 7.01 | 34.989 | 14 |
| 137 | V 46 | −0.0008 0.0200 0.0000 | 9.40 | 47.271 | 14 |
| 138 | V 46 | −0.0049 −0.0073 0.0180 | 5.10 | 25.839 | 14 |
| 139 | V 47 | 0.0200 0.0000 0.0000 | 8.14 | 41.012 | 14 |
| 140 | V 47 | −0.0008 0.0200 0.0000 | 9.09 | 44.659 | 14 |
| 141 | V 47 | −0.0049 −0.0073 0.0180 | 4.82 | 23.627 | 14 |
| 142 | V 48 | 0.0200 0.0000 0.0000 | 7.14 | 35.442 | 14 |
| 143 | V 48 | −0.0008 0.0200 0.0000 | 5.88 | 29.246 | 14 |
| 144 | V 48 | −0.0049 −0.0073 0.0180 | 5.22 | 26.498 | 14 |
| 145 | V 49 | 0.0200 0.0000 0.0000 | 7.30 | 36.556 | 14 |
| 146 | V 49 | −0.0008 0.0200 0.0000 | 8.82 | 44.264 | 14 |
| 147 | V 49 | −0.0049 −0.0073 0.0180 | 4.99 | 24.806 | 14 |
| 148 | V 50 | 0.0200 0.0000 0.0000 | 7.52 | 37.814 | 14 |
| 149 | V 50 | −0.0008 0.0200 0.0000 | 8.81 | 44.846 | 14 |
| 150 | V 50 | −0.0049 −0.0073 0.0180 | 5.41 | 27.030 | 14 |
| 151 | Ag 51 | 0.0200 0.0000 0.0000 | 0.46 | 1.763 | 14 |
| 152 | Ag 51 | −0.0008 0.0200 0.0000 | 1.14 | 5.449 | 14 |
| 153 | Ag 51 | −0.0049 −0.0073 0.0180 | 0.72 | 3.747 | 14 |
| 154 | Ag 52 | 0.0200 0.0000 0.0000 | 0.53 | 2.506 | 14 |
| 155 | Ag 52 | −0.0008 0.0200 0.0000 | 0.89 | 4.611 | 14 |
| 156 | Ag 52 | −0.0049 −0.0073 0.0180 | 0.78 | 4.041 | 14 |
| 157 | Ag 53 | 0.0200 0.0000 0.0000 | 0.37 | 2.311 | 14 |
| 158 | Ag 53 | −0.0008 0.0200 0.0000 | 0.84 | 4.319 | 14 |
| 159 | Ag 53 | −0.0049 −0.0073 0.0180 | 0.64 | 3.365 | 14 |
| 160 | Ag 54 | 0.0200 0.0000 0.0000 | 0.67 | 3.174 | 14 |
| 161 | Ag 54 | −0.0008 0.0200 0.0000 | 1.07 | 5.273 | 14 |
| 162 | Ag 54 | −0.0049 −0.0073 0.0180 | 1.02 | 5.348 | 14 |
| 163 | Au 55 | 0.0200 0.0000 0.0000 | 1.69 | 8.126 | 14 |
| 164 | Au 55 | −0.0008 0.0200 0.0000 | 2.15 | 11.039 | 14 |
| 165 | Au 55 | −0.0049 −0.0073 0.0180 | 2.63 | 13.247 | 14 |
| 166 | Au 56 | 0.0200 0.0000 0.0000 | 2.66 | 13.439 | 14 |
| 167 | Au 56 | −0.0008 0.0200 0.0000 | 3.13 | 15.651 | 14 |
| 168 | Au 56 | −0.0049 −0.0073 0.0180 | 0.58 | 2.767 | 14 |
| 169 | Au 57 | 0.0200 0.0000 0.0000 | 2.35 | 11.831 | 14 |
| 170 | Au 57 | −0.0008 0.0200 0.0000 | 3.36 | 16.921 | 14 |
| 171 | Au 57 | −0.0049 −0.0073 0.0180 | 0.57 | 2.827 | 14 |
| 172 | Au 58 | 0.0200 0.0000 0.0000 | 2.52 | 12.806 | 14 |
| 173 | Au 58 | −0.0008 0.0200 0.0000 | 3.22 | 16.080 | 14 |
| 174 | Au 58 | −0.0049 −0.0073 0.0180 | 0.56 | 2.811 | 14 |
| 175 | Tl 59 | 0.0200 0.0000 0.0000 | 0.35 | 1.552 | 14 |
| 176 | Tl 59 | −0.0008 0.0200 0.0000 | 0.39 | 2.074 | 14 |
| 177 | Tl 59 | −0.0049 −0.0073 0.0180 | 0.34 | 1.701 | 14 |
| 178 | Tl 60 | 0.0200 0.0000 0.0000 | 0.35 | 1.734 | 14 |
| 179 | Tl 60 | −0.0008 0.0200 0.0000 | 0.38 | 1.864 | 14 |
| 180 | Tl 60 | −0.0049 −0.0073 0.0180 | 0.28 | 1.456 | 14 |
| 181 | O 1 | −0.0200 −0.0000 −0.0000 | 1.71 | 8.705 | 14 |
| 182 | O 1 | 0.0008 −0.0200 −0.0000 | 1.98 | 10.064 | 14 |
| 183 | O 1 | 0.0049 0.0073 −0.0180 | 5.28 | 26.350 | 14 |
| 184 | O 2 | −0.0200 −0.0000 −0.0000 | 5.07 | 25.847 | 14 |
| 185 | O 2 | 0.0008 −0.0200 −0.0000 | 2.30 | 11.393 | 14 |
| 186 | O 2 | 0.0049 0.0073 −0.0180 | 1.07 | 5.088 | 14 |
| 187 | O 3 | −0.0200 −0.0000 −0.0000 | 1.56 | 6.671 | 14 |
| 188 | O 3 | 0.0008 −0.0200 −0.0000 | 6.16 | 30.217 | 14 |
| 189 | O 3 | 0.0049 0.0073 −0.0180 | 0.61 | 3.012 | 14 |
| 190 | O 4 | −0.0200 −0.0000 −0.0000 | 5.96 | 30.358 | 14 |
| 191 | O 4 | 0.0008 −0.0200 −0.0000 | 2.10 | 10.690 | 14 |
| 192 | O 4 | 0.0049 0.0073 −0.0180 | 0.77 | 4.059 | 14 |
| 193 | O 5 | −0.0200 −0.0000 −0.0000 | 1.38 | 6.875 | 14 |
| 194 | O 5 | 0.0008 −0.0200 −0.0000 | 1.96 | 9.510 | 14 |
| 195 | O 5 | 0.0049 0.0073 −0.0180 | 5.08 | 25.658 | 14 |
| 196 | O 6 | −0.0200 −0.0000 −0.0000 | 7.57 | 37.328 | 14 |
| 197 | O 6 | 0.0008 −0.0200 −0.0000 | 1.03 | 5.031 | 14 |
| 198 | O 6 | 0.0049 0.0073 −0.0180 | 0.72 | 3.743 | 14 |
| 199 | O 7 | −0.0200 −0.0000 −0.0000 | 2.12 | 10.490 | 14 |
| 200 | O 7 | 0.0008 −0.0200 −0.0000 | 2.08 | 10.348 | 14 |
| 201 | O 7 | 0.0049 0.0073 −0.0180 | 4.97 | 25.112 | 14 |
| 202 | O 8 | −0.0200 −0.0000 −0.0000 | 5.96 | 30.790 | 14 |
| 203 | O 8 | 0.0008 −0.0200 −0.0000 | 2.01 | 9.781 | 14 |
| 204 | O 8 | 0.0049 0.0073 −0.0180 | 1.05 | 4.838 | 14 |
| 205 | O 9 | −0.0200 −0.0000 −0.0000 | 2.25 | 11.351 | 14 |
| 206 | O 9 | 0.0008 −0.0200 −0.0000 | 2.17 | 10.188 | 14 |
| 207 | O 9 | 0.0049 0.0073 −0.0180 | 5.41 | 27.311 | 14 |
| 208 | O 10 | −0.0200 −0.0000 −0.0000 | 1.74 | 8.731 | 14 |
| 209 | O 10 | 0.0008 −0.0200 −0.0000 | 4.78 | 23.775 | 14 |
| 210 | O 10 | 0.0049 0.0073 −0.0180 | 0.80 | 4.505 | 14 |
| 211 | O 11 | −0.0200 −0.0000 −0.0000 | 1.98 | 9.598 | 14 |
| 212 | O 11 | 0.0008 −0.0200 −0.0000 | 7.03 | 35.272 | 14 |
| 213 | O 11 | 0.0049 0.0073 −0.0180 | 0.91 | 4.233 | 14 |
| 214 | O 12 | −0.0200 −0.0000 −0.0000 | 1.62 | 7.223 | 14 |
| 215 | O 12 | 0.0008 −0.0200 −0.0000 | 6.52 | 32.816 | 14 |
| 216 | O 12 | 0.0049 0.0073 −0.0180 | 1.07 | 4.985 | 14 |
| 217 | O 13 | −0.0200 −0.0000 −0.0000 | 2.11 | 10.338 | 14 |
| 218 | O 13 | 0.0008 −0.0200 −0.0000 | 1.99 | 9.666 | 14 |
| 219 | O 13 | 0.0049 0.0073 −0.0180 | 5.32 | 26.801 | 14 |
| 220 | O 14 | −0.0200 −0.0000 −0.0000 | 4.76 | 23.713 | 14 |
| 221 | O 14 | 0.0008 −0.0200 −0.0000 | 2.06 | 10.634 | 14 |
| 222 | O 14 | 0.0049 0.0073 −0.0180 | 0.95 | 4.741 | 14 |
| 223 | O 15 | −0.0200 −0.0000 −0.0000 | 1.60 | 7.403 | 14 |
| 224 | O 15 | 0.0008 −0.0200 −0.0000 | 6.55 | 32.675 | 14 |
| 225 | O 15 | 0.0049 0.0073 −0.0180 | 0.58 | 3.194 | 14 |
| 226 | O 16 | −0.0200 −0.0000 −0.0000 | 4.83 | 24.634 | 14 |
| 227 | O 16 | 0.0008 −0.0200 −0.0000 | 2.19 | 11.023 | 14 |
| 228 | O 16 | 0.0049 0.0073 −0.0180 | 0.91 | 4.502 | 14 |
| 229 | O 17 | −0.0200 −0.0000 −0.0000 | 2.34 | 12.114 | 14 |
| 230 | O 17 | 0.0008 −0.0200 −0.0000 | 1.90 | 9.577 | 14 |
| 231 | O 17 | 0.0049 0.0073 −0.0180 | 5.15 | 25.605 | 14 |
| 232 | O 18 | −0.0200 −0.0000 −0.0000 | 6.54 | 32.216 | 14 |
| 233 | O 18 | 0.0008 −0.0200 −0.0000 | 1.16 | 5.931 | 14 |
| 234 | O 18 | 0.0049 0.0073 −0.0180 | 0.82 | 3.874 | 14 |
| 235 | O 19 | −0.0200 −0.0000 −0.0000 | 2.19 | 11.118 | 14 |
| 236 | O 19 | 0.0008 −0.0200 −0.0000 | 1.79 | 8.779 | 14 |
| 237 | O 19 | 0.0049 0.0073 −0.0180 | 5.05 | 25.153 | 14 |
| 238 | O 20 | −0.0200 −0.0000 −0.0000 | 4.04 | 20.139 | 14 |
| 239 | O 20 | 0.0008 −0.0200 −0.0000 | 2.05 | 10.276 | 14 |
| 240 | O 20 | 0.0049 0.0073 −0.0180 | 1.69 | 8.242 | 14 |
| 241 | O 21 | −0.0200 −0.0000 −0.0000 | 2.52 | 12.615 | 14 |
| 242 | O 21 | 0.0008 −0.0200 −0.0000 | 2.06 | 10.104 | 14 |
| 243 | O 21 | 0.0049 0.0073 −0.0180 | 5.56 | 27.828 | 14 |
| 244 | O 22 | −0.0200 −0.0000 −0.0000 | 1.72 | 8.747 | 14 |
| 245 | O 22 | 0.0008 −0.0200 −0.0000 | 4.98 | 24.484 | 14 |
| 246 | O 22 | 0.0049 0.0073 −0.0180 | 0.97 | 4.663 | 14 |
| 247 | O 23 | −0.0200 −0.0000 −0.0000 | 1.80 | 8.619 | 14 |
| 248 | O 23 | 0.0008 −0.0200 −0.0000 | 7.22 | 36.267 | 14 |
| 249 | O 23 | 0.0049 0.0073 −0.0180 | 0.80 | 4.250 | 14 |
| 250 | O 24 | −0.0200 −0.0000 −0.0000 | 1.36 | 7.109 | 14 |
| 251 | O 24 | 0.0008 −0.0200 −0.0000 | 6.54 | 32.891 | 14 |
| 252 | O 24 | 0.0049 0.0073 −0.0180 | 1.00 | 5.113 | 14 |
| 253 | O 25 | −0.0200 −0.0000 −0.0000 | 2.16 | 10.808 | 14 |
| 254 | O 25 | 0.0008 −0.0200 −0.0000 | 1.92 | 9.671 | 14 |
| 255 | O 25 | 0.0049 0.0073 −0.0180 | 5.34 | 26.516 | 14 |
| 256 | O 26 | −0.0200 −0.0000 −0.0000 | 4.66 | 22.961 | 14 |
| 257 | O 26 | 0.0008 −0.0200 −0.0000 | 2.01 | 10.224 | 14 |
| 258 | O 26 | 0.0049 0.0073 −0.0180 | 1.14 | 5.633 | 14 |
| 259 | O 27 | −0.0200 −0.0000 −0.0000 | 1.62 | 7.216 | 14 |
| 260 | O 27 | 0.0008 −0.0200 −0.0000 | 6.32 | 31.554 | 14 |
| 261 | O 27 | 0.0049 0.0073 −0.0180 | 0.69 | 3.217 | 14 |
| 262 | O 28 | −0.0200 −0.0000 −0.0000 | 5.47 | 27.818 | 14 |
| 263 | O 28 | 0.0008 −0.0200 −0.0000 | 2.11 | 10.658 | 14 |
| 264 | O 28 | 0.0049 0.0073 −0.0180 | 0.82 | 3.919 | 14 |
| 265 | O 29 | −0.0200 −0.0000 −0.0000 | 2.03 | 10.577 | 14 |
| 266 | O 29 | 0.0008 −0.0200 −0.0000 | 1.82 | 8.917 | 14 |
| 267 | O 29 | 0.0049 0.0073 −0.0180 | 5.16 | 25.821 | 14 |
| 268 | O 30 | −0.0200 −0.0000 −0.0000 | 5.07 | 25.152 | 14 |
| 269 | O 30 | 0.0008 −0.0200 −0.0000 | 1.80 | 8.930 | 14 |
| 270 | O 30 | 0.0049 0.0073 −0.0180 | 1.37 | 7.800 | 14 |
| 271 | O 31 | −0.0200 −0.0000 −0.0000 | 2.73 | 13.490 | 14 |
| 272 | O 31 | 0.0008 −0.0200 −0.0000 | 2.00 | 9.849 | 14 |
| 273 | O 31 | 0.0049 0.0073 −0.0180 | 4.94 | 24.885 | 14 |
| 274 | O 32 | −0.0200 −0.0000 −0.0000 | 4.86 | 25.040 | 14 |
| 275 | O 32 | 0.0008 −0.0200 −0.0000 | 1.94 | 9.173 | 14 |
| 276 | O 32 | 0.0049 0.0073 −0.0180 | 1.01 | 4.898 | 14 |
| 277 | O 33 | −0.0200 −0.0000 −0.0000 | 2.31 | 11.758 | 14 |
| 278 | O 33 | 0.0008 −0.0200 −0.0000 | 2.01 | 9.815 | 14 |
| 279 | O 33 | 0.0049 0.0073 −0.0180 | 5.62 | 27.990 | 14 |
| 280 | O 34 | −0.0200 −0.0000 −0.0000 | 1.48 | 7.573 | 14 |
| 281 | O 34 | 0.0008 −0.0200 −0.0000 | 5.30 | 26.613 | 14 |
| 282 | O 34 | 0.0049 0.0073 −0.0180 | 0.97 | 4.546 | 14 |
| 283 | O 35 | −0.0200 −0.0000 −0.0000 | 1.68 | 8.291 | 14 |
| 284 | O 35 | 0.0008 −0.0200 −0.0000 | 6.70 | 34.082 | 14 |
| 285 | O 35 | 0.0049 0.0073 −0.0180 | 0.85 | 4.287 | 14 |
| 286 | O 36 | −0.0200 −0.0000 −0.0000 | 1.28 | 6.773 | 14 |
| 287 | O 36 | 0.0008 −0.0200 −0.0000 | 6.37 | 32.379 | 14 |
| 288 | O 36 | 0.0049 0.0073 −0.0180 | 1.05 | 5.195 | 14 |
| 289 | K 37 | −0.0200 −0.0000 −0.0000 | 0.61 | 3.036 | 14 |
| 290 | K 37 | 0.0008 −0.0200 −0.0000 | 0.54 | 2.806 | 14 |
| 291 | K 37 | 0.0049 0.0073 −0.0180 | 0.70 | 3.489 | 14 |
| 292 | K 38 | −0.0200 −0.0000 −0.0000 | 0.55 | 2.820 | 14 |
| 293 | K 38 | 0.0008 −0.0200 −0.0000 | 0.59 | 3.087 | 14 |
| 294 | K 38 | 0.0049 0.0073 −0.0180 | 0.69 | 3.534 | 14 |
| 295 | V 39 | −0.0200 −0.0000 −0.0000 | 8.51 | 42.679 | 14 |
| 296 | V 39 | 0.0008 −0.0200 −0.0000 | 9.14 | 46.613 | 14 |
| 297 | V 39 | 0.0049 0.0073 −0.0180 | 5.26 | 26.538 | 14 |
| 298 | V 40 | −0.0200 −0.0000 −0.0000 | 10.34 | 52.378 | 14 |
| 299 | V 40 | 0.0008 −0.0200 −0.0000 | 5.64 | 28.359 | 14 |
| 300 | V 40 | 0.0049 0.0073 −0.0180 | 5.53 | 27.449 | 14 |
| 301 | V 41 | −0.0200 −0.0000 −0.0000 | 8.32 | 41.600 | 14 |
| 302 | V 41 | 0.0008 −0.0200 −0.0000 | 8.57 | 43.616 | 14 |
| 303 | V 41 | 0.0049 0.0073 −0.0180 | 5.24 | 26.691 | 14 |
| 304 | V 42 | −0.0200 −0.0000 −0.0000 | 7.47 | 37.400 | 14 |
| 305 | V 42 | 0.0008 −0.0200 −0.0000 | 8.97 | 44.168 | 14 |
| 306 | V 42 | 0.0049 0.0073 −0.0180 | 4.99 | 25.279 | 14 |
| 307 | V 43 | −0.0200 −0.0000 −0.0000 | 6.40 | 32.196 | 14 |
| 308 | V 43 | 0.0008 −0.0200 −0.0000 | 9.23 | 46.558 | 14 |
| 309 | V 43 | 0.0049 0.0073 −0.0180 | 4.47 | 22.255 | 14 |
| 310 | V 44 | −0.0200 −0.0000 −0.0000 | 9.73 | 48.636 | 14 |
| 311 | V 44 | 0.0008 −0.0200 −0.0000 | 5.69 | 28.842 | 14 |
| 312 | V 44 | 0.0049 0.0073 −0.0180 | 5.33 | 26.624 | 14 |
| 313 | V 45 | −0.0200 −0.0000 −0.0000 | 8.35 | 41.513 | 14 |
| 314 | V 45 | 0.0008 −0.0200 −0.0000 | 8.65 | 42.831 | 14 |
| 315 | V 45 | 0.0049 0.0073 −0.0180 | 5.22 | 26.056 | 14 |
| 316 | V 46 | −0.0200 −0.0000 −0.0000 | 6.62 | 33.228 | 14 |
| 317 | V 46 | 0.0008 −0.0200 −0.0000 | 8.77 | 43.624 | 14 |
| 318 | V 46 | 0.0049 0.0073 −0.0180 | 5.27 | 26.059 | 14 |
| 319 | V 47 | −0.0200 −0.0000 −0.0000 | 7.96 | 39.538 | 14 |
| 320 | V 47 | 0.0008 −0.0200 −0.0000 | 9.49 | 48.266 | 14 |
| 321 | V 47 | 0.0049 0.0073 −0.0180 | 4.75 | 24.237 | 14 |
| 322 | V 48 | −0.0200 −0.0000 −0.0000 | 7.59 | 38.201 | 14 |
| 323 | V 48 | 0.0008 −0.0200 −0.0000 | 6.32 | 31.828 | 14 |
| 324 | V 48 | 0.0049 0.0073 −0.0180 | 5.23 | 25.829 | 14 |
| 325 | V 49 | −0.0200 −0.0000 −0.0000 | 7.67 | 38.272 | 14 |
| 326 | V 49 | 0.0008 −0.0200 −0.0000 | 8.21 | 40.955 | 14 |
| 327 | V 49 | 0.0049 0.0073 −0.0180 | 4.94 | 24.865 | 14 |
| 328 | V 50 | −0.0200 −0.0000 −0.0000 | 7.01 | 34.797 | 14 |
| 329 | V 50 | 0.0008 −0.0200 −0.0000 | 8.41 | 41.270 | 14 |
| 330 | V 50 | 0.0049 0.0073 −0.0180 | 5.40 | 27.007 | 14 |
| 331 | Ag 51 | −0.0200 −0.0000 −0.0000 | 0.21 | 1.581 | 14 |
| 332 | Ag 51 | 0.0008 −0.0200 −0.0000 | 1.05 | 5.446 | 14 |
| 333 | Ag 51 | 0.0049 0.0073 −0.0180 | 0.79 | 3.796 | 14 |
| 334 | Ag 52 | −0.0200 −0.0000 −0.0000 | 0.46 | 2.510 | 14 |
| 335 | Ag 52 | 0.0008 −0.0200 −0.0000 | 0.94 | 4.632 | 14 |
| 336 | Ag 52 | 0.0049 0.0073 −0.0180 | 0.82 | 4.031 | 14 |
| 337 | Ag 53 | −0.0200 −0.0000 −0.0000 | 0.52 | 2.171 | 14 |
| 338 | Ag 53 | 0.0008 −0.0200 −0.0000 | 0.87 | 4.366 | 14 |
| 339 | Ag 53 | 0.0049 0.0073 −0.0180 | 0.67 | 3.271 | 14 |
| 340 | Ag 54 | −0.0200 −0.0000 −0.0000 | 0.63 | 3.332 | 14 |
| 341 | Ag 54 | 0.0008 −0.0200 −0.0000 | 1.05 | 5.457 | 14 |
| 342 | Ag 54 | 0.0049 0.0073 −0.0180 | 1.10 | 5.329 | 14 |
| 343 | Au 55 | −0.0200 −0.0000 −0.0000 | 1.55 | 8.051 | 14 |
| 344 | Au 55 | 0.0008 −0.0200 −0.0000 | 2.22 | 10.903 | 14 |
| 345 | Au 55 | 0.0049 0.0073 −0.0180 | 2.68 | 13.318 | 14 |
| 346 | Au 56 | −0.0200 −0.0000 −0.0000 | 2.70 | 13.320 | 14 |
| 347 | Au 56 | 0.0008 −0.0200 −0.0000 | 3.12 | 15.639 | 14 |
| 348 | Au 56 | 0.0049 0.0073 −0.0180 | 0.54 | 2.766 | 14 |
| 349 | Au 57 | −0.0200 −0.0000 −0.0000 | 2.38 | 11.794 | 14 |
| 350 | Au 57 | 0.0008 −0.0200 −0.0000 | 3.44 | 17.025 | 14 |
| 351 | Au 57 | 0.0049 0.0073 −0.0180 | 0.53 | 2.712 | 14 |
| 352 | Au 58 | −0.0200 −0.0000 −0.0000 | 2.58 | 12.726 | 14 |
| 353 | Au 58 | 0.0008 −0.0200 −0.0000 | 3.19 | 15.998 | 14 |
| 354 | Au 58 | 0.0049 0.0073 −0.0180 | 0.56 | 2.817 | 14 |
| 355 | Tl 59 | −0.0200 −0.0000 −0.0000 | 0.29 | 1.652 | 14 |
| 356 | Tl 59 | 0.0008 −0.0200 −0.0000 | 0.45 | 2.148 | 14 |
| 357 | Tl 59 | 0.0049 0.0073 −0.0180 | 0.33 | 1.651 | 14 |
| 358 | Tl 60 | −0.0200 −0.0000 −0.0000 | 0.33 | 1.743 | 14 |
| 359 | Tl 60 | 0.0008 −0.0200 −0.0000 | 0.35 | 1.823 | 14 |
| 360 | Tl 60 | 0.0049 0.0073 −0.0180 | 0.30 | 1.456 | 14 |

## The run that the report quotes

```
DAV:   8    -0.911317100447E+03    0.21215E-04   -0.33811E-03 10112   0.629E-01    0.142E-01
DAV:   9    -0.911317117023E+03   -0.16576E-04   -0.97207E-04 10472   0.277E-01    0.596E-02
DAV:  10    -0.911317149644E+03   -0.32621E-04   -0.38540E-04 10248   0.157E-01    0.324E-02
DAV:  11    -0.911317154211E+03   -0.45670E-05   -0.14412E-04  8880   0.107E-01    0.153E-02
DAV:  12    -0.911317163166E+03   -0.89548E-05   -0.52142E-05  8184   0.479E-02    0.780E-03
DAV:  13    -0.911317165804E+03   -0.26381E-05   -0.16709E-05  5728   0.291E-02    0.616E-03
DAV:  14    -0.911317166105E+03   -0.30096E-06   -0.58731E-06  4776   0.213E-02
   1 F= -.91131717E+03 E0= -.91131717E+03  d E =-.130473E-49
```

```
  FREE ENERGIE OF THE ION-ELECTRON SYSTEM (eV)
  ---------------------------------------------------
  free  energy   TOTEN  =      -911.31716611 eV

  energy  without entropy=     -911.31716611  energy(sigma->0) =     -911.31716611
 POSITION                                       TOTAL-FORCE (eV/Angst)
 -----------------------------------------------------------------------------------
      3.63518      3.27812      8.00844        -0.004400      0.000941     -0.000965
      0.15268      2.40017      6.78555        -0.059589     -0.040556     -0.022283
      3.85403     -0.07292      4.67349         0.019719     -0.002109      0.000620
      5.97526      4.39778      7.02781         0.001015     -0.004205     -0.002902
      1.10230      1.30551      4.55155        -0.076985     -0.031581      0.039339
     -1.22984      0.42008      5.70507        -0.773689      0.018472     -0.113289
      2.45765      1.05865      6.75819         0.045824      0.011838      0.025704
      4.79208      2.11200      5.75468         0.021065      0.011352      0.010518
      2.49477      3.56373      5.84431        -0.004492      0.009605      0.006589
      0.84626     -1.22326      5.38009        -0.075338      0.049647      0.010623
      3.71432      5.81571      7.11958         0.005496      0.010019      0.005620
      1.05417      4.61292      7.88358         0.009270     -0.001187      0.006456
      5.30942      5.86389      1.62428         0.003959      0.004334     -0.002061
      1.92485      5.03825      0.37463        -0.003914     -0.001825     -0.004945
      2.98376     -1.40762      7.78319         0.009043     -0.009618     -0.002157
      7.72824      6.88193      0.77146        -0.004041     -0.001265     -0.003575
      0.52649     -0.05204      7.75886        -0.067887      0.005901     -0.042420
     -1.91996     -0.76818      8.63334        -0.007596      0.001445     -0.006447
      4.16474      3.54017      0.36534        -0.007074      0.002462     -0.001055
      3.94802      0.66707      9.10887         0.010668      0.001145      0.006760
      1.69520      2.24318      9.03158        -0.003043      0.006543     -0.002606
      0.03833     -2.56367      8.59876        -0.002069      0.000766      0.001413
      5.48803      8.36835      0.72333         0.003746      0.009646      0.006002
      2.80937      7.26720      1.47026        -0.002276      0.002526     -0.001559
      4.41022      4.65268      4.81887         0.002013     -0.000335      0.005524
      0.97228      3.86917      3.54487         0.001291      0.003160      0.001398
      4.63866      1.10130      1.64885         0.011763     -0.009173      0.003532
      6.82758      5.64906      3.89253        -0.005099     -0.007574     -0.001122
      2.15866      2.55590      1.37939         0.002417      0.008165     -0.011865
     -0.32083      1.97110      2.22441        -0.009978      0.001364     -0.015503
      3.11140      2.34053      3.57362         0.002541      0.005361     -0.006042
      5.50587      3.32562      2.74320        -0.003439      0.005401      0.005720
      3.34900      4.88432      2.66083        -0.002022      0.003312      0.000265
      1.62158      0.10449      2.24631        -0.000351     -0.012653     -0.006655
      4.62447      7.14896      3.85181         0.002368      0.003929      0.001059
      1.96803      6.00503      4.72822        -0.002671     -0.001482     -0.000936
     -1.41282      3.12195      4.75110        -0.002920      0.016396     -0.010036
     -2.35288      1.83757      7.99183        -0.013010      0.006711      0.012509
      3.40910      1.42572      5.19728        -0.066354     -0.036237      0.026987
      0.34878      0.36378      5.95078         1.049358     -0.011717      0.093016
      1.52924      3.12086      7.38413         0.045461     -0.023749     -0.008050
      4.29152      4.37827      6.66237        -0.007973     -0.003836     -0.010822
      2.51916      0.04450      8.34031        -0.001488      0.026802     -0.060580
     -0.38084     -0.94930      9.12151         0.011117     -0.006660      0.023760
      3.28895      5.75721      1.01558         0.006955     -0.001489      0.006107
      6.04120      6.92085      0.27428        -0.001145     -0.011308      0.002746
      4.18639      2.64122      2.01768        -0.005979     -0.000964     -0.002197
      1.25602      1.70995      2.76556        -0.008585     -0.009545      0.049160
      2.39203      4.49731      4.22229         0.000207     -0.006517     -0.005101
      5.15346      5.66092      3.45103         0.001122     -0.001992     -0.000743
      3.11950      9.31272      0.47821        -0.006125     -0.002321      0.001020
      1.35100      6.69871      6.87788        -0.001979      0.008376     -0.001398
      2.24760      8.07096      3.66093         0.000082      0.006019      0.007660
      0.12788      5.38968      2.13938        -0.001319     -0.001825      0.001959
      7.40377      3.24961      0.91717        -0.003865      0.001669      0.001209
     -1.53230      5.84896      7.78533         0.000539      0.000537      0.000586
      0.13936      8.42092      1.51397         0.000940      0.005946     -0.001309
     -0.69090      7.13294      4.63119         0.001293      0.011016      0.004567
      5.44457     -1.78518      6.50189        -0.020955     -0.014222      0.003384
      6.35721     -0.28268      3.04065        -0.011623     -0.004863     -0.023188
 -----------------------------------------------------------------------------------
    total drift:                               -0.007703      0.000961     -0.002416
```

## Frequencies at the wave vectors that the supercell holds, in THz

Further known sources of error: the phonons' missing dipole–dipole term.
